# Phonons of Sn4Te5 in DFT: SrSn3PbTe9

Calculated with VASP (r²SCAN+rVV10) and phonopy.

## The displacements

| Run | Atom | Displacement (Å) | Energy above the undisplaced cell (meV) | Restoring force over displacement (eV/Å²) | Electronic steps |
| --- | --- | --- | --- | --- | --- |
| 1 | Sn 1 | −0.0083 −0.0072 0.0167 | 0.42 | 4.084 | 21 |
| 2 | Sn 15 | −0.0083 −0.0072 0.0167 | 0.15 | 3.408 | 13 |
| 3 | Te 29 | −0.0083 −0.0072 0.0167 | 0.75 | 3.783 | 26 |
| 4 | Te 36 | −0.0083 −0.0072 0.0167 | 2.07 | 4.016 | 19 |
| 5 | Te 43 | −0.0083 −0.0072 0.0167 | 1.95 | 4.397 | 34 |
| 6 | Sn 1 | 0.0083 0.0072 −0.0167 | 1.14 | 3.776 | 19 |
| 7 | Sn 15 | 0.0083 0.0072 −0.0167 | 1.18 | 3.315 | 21 |
| 8 | Te 36 | 0.0083 0.0072 −0.0167 | −0.50 | 4.083 | 16 |
| 9 | Te 43 | 0.0083 0.0072 −0.0167 | −0.15 | 4.532 | 20 |
| 10 | Te 29 | 0.0083 0.0072 −0.0167 | 0.75 | 3.802 | 17 |

## The run that the report quotes

```
DAV:  14    -0.158083217111E+04   -0.22209E-04   -0.20635E-06  4656   0.386E-02    0.653E-03
DAV:  15    -0.158083218689E+04   -0.15781E-04   -0.24016E-06  4488   0.297E-02    0.320E-03
DAV:  16    -0.158083219060E+04   -0.37070E-05   -0.19067E-06  4464   0.202E-02    0.232E-03
DAV:  17    -0.158083218660E+04    0.40000E-05   -0.13499E-06  4392   0.144E-02    0.139E-03
DAV:  18    -0.158083218296E+04    0.36416E-05   -0.11366E-06  4344   0.124E-02    0.113E-03
DAV:  19    -0.158083218590E+04   -0.29426E-05   -0.91276E-07  4344   0.130E-02    0.101E-03
DAV:  20    -0.158083218593E+04   -0.30836E-07   -0.78392E-07  4344   0.953E-03
   1 F= -.15808322E+04 E0= -.15807604E+04  d E =-.143519E+00
```

```
  FREE ENERGIE OF THE ION-ELECTRON SYSTEM (eV)
  ---------------------------------------------------
  free  energy   TOTEN  =     -1580.83218593 eV

  energy  without entropy=    -1580.68866707  energy(sigma->0) =    -1580.76042650
 POSITION                                       TOTAL-FORCE (eV/Angst)
 -----------------------------------------------------------------------------------
      0.00000      0.00000     14.53194         0.003120     -0.014340      0.009444
     -4.33450     -7.50758     14.53194         0.000222     -0.000205      0.022203
      0.00000     -7.50758     14.53194        -0.015141      0.013263      0.006316
      4.33450     -7.50758     14.53194         0.037682      0.021997     -0.007183
     -2.16725     -3.75379     14.53194        -0.000329      0.000132      0.023142
      2.16725     -3.75379     14.53194        -0.000887      0.000734      0.023641
      6.50175     -3.75379     14.53194        -0.000436     -0.000933      0.024519
      0.00000      0.00000      3.04300        -0.000836      0.000429     -0.028450
     -4.33450     -7.50758      3.04300         0.000305      0.000578     -0.027662
      0.00000     -7.50758      3.04300         0.001325      0.000388     -0.026310
      4.33450     -7.50758      3.04300         0.000420     -0.000057     -0.027143
     -2.16725     -3.75379      3.04300        -0.000646      0.000021     -0.026712
      2.16725     -3.75379      3.04300        -0.001105     -0.001845     -0.026808
      6.50175     -3.75379      3.04300         0.000446      0.000494     -0.026086
      2.16725     -8.75884     10.68700        -0.000199      0.000241      0.032607
     -4.33450     -5.00505     10.68700         0.000121     -0.001009      0.034413
     -0.00000     -5.00505     10.68700        -0.000927      0.000908      0.033608
      4.33450     -5.00505     10.68700         0.000190     -0.000739      0.033949
      8.66900     -5.00505     10.68700        -0.002118     -0.002323      0.034716
      2.16725     -1.25126     10.68700        -0.000013      0.000498      0.033120
     -2.16725     -8.75884     10.68700        -0.000161      0.000374      0.033280
     -6.50175     -6.25632      6.88794        -0.000774      0.000434     -0.032022
     -2.16725     -6.25632      6.88794         0.000569     -0.000012     -0.033858
      2.16725     -6.25632      6.88794         0.000826     -0.000610     -0.033015
      6.50176     -6.25632      6.88794        -0.000449      0.000283     -0.032889
      0.00000     -2.50253      6.88794         0.000128      0.000230     -0.032780
      4.33451     -2.50253      6.88794        -0.000090     -0.000483     -0.033088
      0.00000    -10.01011      6.88794        -0.000623     -0.000422     -0.033344
      0.00000      0.00000      8.78747         0.001243      0.000152     -0.000768
     -4.33450     -7.50758      8.78747        -0.000531      0.000717      0.000840
      0.00000     -7.50758      8.78747         0.000100      0.000109     -0.000720
      4.33450     -7.50758      8.78747        -0.000016      0.000856     -0.001130
     -2.16725     -3.75379      8.78747         0.000163      0.000408      0.000509
      2.16725     -3.75379      8.78747        -0.000350     -0.000218      0.000786
      6.50175     -3.75379      8.78747         0.000795     -0.000791      0.000100
     -6.50175     -6.25632     12.45334         0.001136      0.001374     -0.074877
     -2.16725     -6.25632     12.45334        -0.001146      0.001431     -0.076260
      2.16725     -6.25632     12.45334         0.001537      0.000190     -0.075019
      6.50176     -6.25632     12.45334         0.005853      0.003544     -0.079870
      0.00000     -2.50253     12.45334        -0.000121     -0.000197     -0.075410
      4.33451     -2.50253     12.45334         0.000348      0.000181     -0.074523
      0.00000    -10.01011     12.45334        -0.000154     -0.000101     -0.074411
      2.17551     -8.75169     16.11796        -0.033371     -0.028895      0.026498
     -4.33450     -5.00505     16.13471        -0.003130      0.000820     -0.051357
     -0.00000     -5.00505     16.13471        -0.000042     -0.001439     -0.051096
      4.33450     -5.00505     16.13471        -0.000102     -0.001741     -0.052323
      8.66900     -5.00505     16.13471         0.001304      0.004943     -0.048644
      2.16725     -1.25126     16.13471        -0.000219      0.001606     -0.050024
     -2.16725     -8.75884     16.13471         0.004344     -0.002314     -0.048634
     -6.50175     -6.25632      1.44023        -0.001724      0.001303      0.052721
     -2.16725     -6.25632      1.44023        -0.000536      0.000368      0.052669
      2.16725     -6.25632      1.44023        -0.000188     -0.001337      0.053759
      6.50176     -6.25632      1.44023         0.000106     -0.000630      0.052582
      0.00000     -2.50253      1.44023        -0.000287     -0.000268      0.052927
      4.33451     -2.50253      1.44023        -0.000441     -0.000449      0.051627
      0.00000    -10.01011      1.44023         0.004621      0.002345      0.050494
      2.16725     -8.75884      5.12160        -0.000321      0.000111      0.074637
     -4.33450     -5.00505      5.12160         0.000197      0.000174      0.074080
     -0.00000     -5.00505      5.12160        -0.000322     -0.000058      0.074314
      4.33450     -5.00505      5.12160        -0.000730     -0.000538      0.074967
      8.66900     -5.00505      5.12160         0.000895      0.000115      0.074028
      2.16725     -1.25126      5.12160        -0.000293      0.000351      0.074993
     -2.16725     -8.75884      5.12160         0.000767     -0.000146      0.074926
 -----------------------------------------------------------------------------------
    total drift:                               -0.000343      0.000546      0.001302
```

## Frequencies at the wave vectors that the supercell holds, in THz

(0.286, −0.429, 0.000): 1.15 1.23 1.27 1.45 1.59 1.63 1.79 1.87 1.99 2.15 2.25 2.53 2.80 2.81 2.93 2.98 3.08 3.14 3.20 3.23 3.29 3.39 3.46 3.57 3.81 4.14 4.20
